# Excerpts of the DFT runs: MnSnN6O18

Calculated with VASP (r²SCAN+rVV10).

The nominal charges in MnSnN6O18 are Mn +4, Sn +2, N +5 and O -2.

VASP, the last line of OSZICAR for every state that had DFT:
polymorph S1, state S1, 26 atoms: 1 F= -.21297086E+03 E0= -.21297086E+03  d E =-.149427E-54  mag=     4.9999
    E0 / atoms = -212.97086 / 26 = -8.19119 eV
polymorph F1, state F1-1, 26 atoms: 1 F= -.21292077E+03 E0= -.21292077E+03  d E =-.457821E-48  mag=     5.0006
    E0 / atoms = -212.92077 / 26 = -8.18926 eV
polymorph S7, state S7, 52 atoms: 1 F= -.42572303E+03 E0= -.42572303E+03  d E =-.216531E-44  mag=     9.9996
    E0 / atoms = -425.72303 / 52 = -8.18698 eV
polymorph S5, state S5, 26 atoms: 1 F= -.21285442E+03 E0= -.21285442E+03  d E =-.261872E-91  mag=     5.0000
    E0 / atoms = -212.85442 / 26 = -8.18671 eV
polymorph S6, state S6, 52 atoms: 1 F= -.42570229E+03 E0= -.42570229E+03  d E =-.186506E-64  mag=     9.9997
    E0 / atoms = -425.70229 / 52 = -8.18658 eV
polymorph S2, state S2, 26 atoms: 1 F= -.21281504E+03 E0= -.21281504E+03  d E =-.115044E-31  mag=     5.0005
    E0 / atoms = -212.81504 / 26 = -8.18519 eV
polymorph F2, state F2-2, 52 atoms: 1 F= -.42558344E+03 E0= -.42558344E+03  d E =-.767050E-14  mag=    10.0020
    E0 / atoms = -425.58344 / 52 = -8.18430 eV
polymorph S7, state F3-1, 52 atoms: 1 F= -.42555657E+03 E0= -.42555657E+03  d E =-.207371E-19  mag=    10.0015
    E0 / atoms = -425.55657 / 52 = -8.18378 eV
polymorph F2, state F2-1, 52 atoms: 1 F= -.42549022E+03 E0= -.42549022E+03  d E =-.454638E-24  mag=     9.9987
    E0 / atoms = -425.49022 / 52 = -8.18250 eV
polymorph S10, state S10, 26 atoms: 1 F= -.21273603E+03 E0= -.21273603E+03  d E =-.330347E-72  mag=     5.0003
    E0 / atoms = -212.73603 / 26 = -8.18215 eV
polymorph S44, state S44, 26 atoms: 1 F= -.21270081E+03 E0= -.21270081E+03  d E =-.963248E-59  mag=     4.9987
    E0 / atoms = -212.70081 / 26 = -8.18080 eV
polymorph S146, state S146, 26 atoms: 1 F= -.21263959E+03 E0= -.21263959E+03  d E =-.356521E-51  mag=     5.0000
    E0 / atoms = -212.63959 / 26 = -8.17845 eV
polymorph S176, state S176, 26 atoms: 1 F= -.21242898E+03 E0= -.21242898E+03  d E =-.253522E-34  mag=     4.9998
    E0 / atoms = -212.42898 / 26 = -8.17035 eV
polymorph F1, state F1-SQS, 52 atoms: 1 F= -.42448791E+03 E0= -.42448788E+03  d E =-.529714E-04  mag=     9.9987
    E0 / atoms = -424.48788 / 52 = -8.16323 eV
The same for the competing phases that are in no reaction up to 1200 K:
Mn3O4, 14 atoms: 1 F= -.17184275E+03 E0= -.17184275E+03  d E =-.185476E-23  mag=    26.0002
    E0 / atoms = -171.84275 / 14 = -12.27448 eV

VASP's OSZICAR for state S1:
       N       E                     dE             d eps       ncg     rms          rms(c)
DAV:   1     0.251099818860E+04    0.25110E+04   -0.89081E+04 14824   0.550E+03
DAV:   2     0.220906370884E+03   -0.22901E+04   -0.20879E+04 14392   0.161E+03
DAV:   3    -0.251858687501E+03   -0.47277E+03   -0.45254E+03 14840   0.480E+02
DAV:   4    -0.292204599925E+03   -0.40346E+02   -0.39283E+02 14736   0.130E+02
DAV:   5    -0.294883717134E+03   -0.26791E+01   -0.26245E+01 14056   0.247E+01
DAV:   6    -0.295095829388E+03   -0.21211E+00   -0.20803E+00 10408   0.783E+00    0.509E+01
DAV:   7    -0.228681023187E+03    0.66415E+02   -0.38152E+01 13584   0.872E+01    0.492E+01
DAV:   8    -0.211262091492E+03    0.17419E+02   -0.36383E+01 13904   0.166E+02    0.266E+01
DAV:   9    -0.211402506167E+03   -0.14041E+00   -0.43768E+00 14192   0.178E+01    0.254E+01
DAV:  10    -0.213020567242E+03   -0.16181E+01   -0.27160E+00 14504   0.275E+01    0.120E+01
DAV:  11    -0.211842448522E+03    0.11781E+01   -0.42038E+00 14712   0.367E+01    0.142E+01
DAV:  12    -0.212074709433E+03   -0.23226E+00   -0.25536E+00 13856   0.437E+01    0.116E+01
DAV:  13    -0.212546783195E+03   -0.47207E+00   -0.55289E-01 14464   0.737E+00    0.770E+00
DAV:  14    -0.212968700570E+03   -0.42192E+00   -0.29082E-01 14264   0.105E+01    0.924E-01
DAV:  15    -0.212970385449E+03   -0.16849E-02   -0.45521E-02 14256   0.236E+00    0.889E-01
DAV:  16    -0.212971123320E+03   -0.73787E-03   -0.10264E-02 14408   0.180E+00    0.267E-01
DAV:  17    -0.212971144416E+03   -0.21097E-04   -0.16903E-03 13488   0.503E-01    0.177E-01
DAV:  18    -0.212970958187E+03    0.18623E-03   -0.42775E-04 14064   0.416E-01    0.459E-02
DAV:  19    -0.212970862842E+03    0.95345E-04   -0.58453E-05  8152   0.118E-01    0.155E-02
DAV:  20    -0.212970850483E+03    0.12359E-04   -0.11260E-05  6148   0.481E-02    0.107E-02
DAV:  21    -0.212970862466E+03   -0.11983E-04   -0.50696E-06  5488   0.598E-02    0.669E-03
DAV:  22    -0.212970856616E+03    0.58504E-05   -0.38411E-06  5272   0.373E-02
   1 F= -.21297086E+03 E0= -.21297086E+03  d E =-.149427E-54  mag=     4.9999

VASP's OUTCAR for state S1, positions and forces, with the atoms in the order N N N N N N O O O O O O O O O O O O O O O O O O Mn Sn:
 POSITION                                       TOTAL-FORCE (eV/Angst)
 -----------------------------------------------------------------------------------
      2.74666      0.00535      4.39175        -0.001902     -0.004463      0.021307
      5.46657      4.69028      1.86774         0.000601      0.002941      0.002905
      1.38983      2.38904      1.86774        -0.002848     -0.000950      0.002905
      2.72381      4.70707      4.39175        -0.002914      0.003879      0.021307
      5.42113      0.00910      1.86774         0.002247     -0.001991      0.002905
      6.80705      2.37601      4.39175         0.004816      0.000584      0.021307
      2.81936      1.19462      4.47894        -0.006486     -0.006973     -0.029744
     -2.41054      6.42793      4.42121         0.009144      0.006993     -0.006956
     -0.26897      1.78687      4.42121        -0.010628      0.004422     -0.006956
      4.37481      0.58838      1.91125         0.022457      0.008123      0.000919
      3.71740      4.04948      4.47894        -0.002796      0.009104     -0.029744
      2.41465      3.00554      1.91125        -0.004194     -0.023510      0.000919
      6.53483      0.55649      1.76729        -0.017860     -0.012341     -0.006109
      2.67952      5.96205      4.42121         0.001484     -0.011416     -0.006956
      4.43566      5.38109      1.76729         0.019618     -0.009297     -0.006109
      5.74076      1.84433      4.47894         0.009282     -0.002131     -0.029744
     -1.58216      5.39562      1.91727         0.006846     -0.007511      0.008385
      0.21084      3.02043      1.91727         0.003081      0.009684      0.008385
      1.56138      4.07675      4.30297        -0.018442     -0.006834      0.012114
     -0.21875      6.40225      4.30297         0.015140     -0.012554      0.012114
      1.37131      5.76081      1.91727        -0.009928     -0.002174      0.008385
      1.30702      1.15085      1.76729        -0.001758      0.021638     -0.006109
      5.48805      3.49451      1.91125        -0.018263      0.015387      0.000919
     -1.34263      3.69786      4.30297         0.003303      0.019389      0.012114
      0.00000      0.00000      0.51147         0.000000      0.000000     -0.005891
      0.00000      4.72562      3.09109         0.000000      0.000000     -0.002570
 -----------------------------------------------------------------------------------
    total drift:                                0.000083      0.000197      0.029006
